# Tests for magnetic moments: TaBi6SbF40

The nominal charges in TaBi6SbF40 are Ta +5, Bi +5, Sb +5 and F -1.

Our DFT code, spin-polarised r²SCAN, polymorph F2 (state F2-1), seeded moments: parallel (some lines and columns)
Crystal: 48 atoms, lattice volume = 667.768 Å³
Starting moments: Σ|m| = 48 μB on 48 of 48 sites
SCF iter   1: F=-123284.819923 eV  dr2=1.32e1  M=0.000 μB ∫|m|=7.033 μB
SCF iter   2: F=-123287.016706 eV  dr2=6.37e0  M=0.000 μB ∫|m|=5.244 μB
SCF iter  10: F=-123288.655834 eV  dr2=7.89e-6  M=0.000 μB ∫|m|=0.029 μB
SCF iter  18: F=-123288.655864 eV  dr2=4.02e-12  M=0.000 μB ∫|m|=0.000 μB
SCF converged after 18 iterations
Magnetization: 0.0000 μB (199.0000 up, 199.0000 down)
Absolute magnetization: 0.0000 μB (∫|ρ↑−ρ↓|, with the PAW one-centre terms)
E sigma→0 (E₀):  -123288.655864 eV

Our DFT code, spin-polarised r²SCAN, polymorph F2 (state F2-1), seeded moments: opposed 1 (some lines and columns)
Crystal: 48 atoms, lattice volume = 667.768 Å³
Starting moments: Σ|m| = 48 μB on 48 of 48 sites
SCF iter   1: F=-123283.159196 eV  dr2=1.34e1  M=0.000 μB ∫|m|=9.227 μB
SCF iter   2: F=-123286.139951 eV  dr2=6.35e0  M=0.000 μB ∫|m|=7.335 μB
SCF iter  11: F=-123288.655633 eV  dr2=2.33e-5  M=0.000 μB ∫|m|=0.081 μB
SCF iter  20: F=-123288.655864 eV  dr2=2.34e-11  M=0.000 μB ∫|m|=0.000 μB
SCF converged after 20 iterations
Magnetization: 0.0000 μB (199.0000 up, 199.0000 down)
Absolute magnetization: 0.0000 μB (∫|ρ↑−ρ↓|, with the PAW one-centre terms)
E sigma→0 (E₀):  -123288.655864 eV

Our DFT code, spin-polarised r²SCAN, polymorph F2 (state F2-1), seeded moments: opposed 2 (some lines and columns)
Crystal: 48 atoms, lattice volume = 667.768 Å³
Starting moments: Σ|m| = 48 μB on 48 of 48 sites
SCF iter   1: F=-123283.371011 eV  dr2=1.34e1  M=0.000 μB ∫|m|=8.680 μB
SCF iter   2: F=-123286.276057 eV  dr2=6.35e0  M=0.000 μB ∫|m|=6.823 μB
SCF iter  11: F=-123288.655707 eV  dr2=2.58e-5  M=0.000 μB ∫|m|=0.061 μB
SCF iter  20: F=-123288.655864 eV  dr2=1.87e-11  M=0.000 μB ∫|m|=0.000 μB
SCF converged after 20 iterations
Magnetization: 0.0000 μB (199.0000 up, 199.0000 down)
Absolute magnetization: 0.0000 μB (∫|ρ↑−ρ↓|, with the PAW one-centre terms)
E sigma→0 (E₀):  -123288.655864 eV

Our DFT code, spin-polarised r²SCAN, polymorph F3 (state F3-1), seeded moments: parallel (some lines and columns)
Crystal: 48 atoms, lattice volume = 666.731 Å³
Starting moments: Σ|m| = 48 μB on 48 of 48 sites
SCF iter   1: F=-123284.890650 eV  dr2=1.31e1  M=0.000 μB ∫|m|=7.038 μB
SCF iter   2: F=-123286.992908 eV  dr2=6.35e0  M=0.000 μB ∫|m|=5.249 μB
SCF iter  10: F=-123288.623557 eV  dr2=7.10e-6  M=0.000 μB ∫|m|=0.028 μB
SCF iter  18: F=-123288.623585 eV  dr2=3.48e-12  M=0.000 μB ∫|m|=0.000 μB
SCF converged after 18 iterations
Magnetization: 0.0000 μB (199.0000 up, 199.0000 down)
Absolute magnetization: 0.0000 μB (∫|ρ↑−ρ↓|, with the PAW one-centre terms)
E sigma→0 (E₀):  -123288.623585 eV

Our DFT code, spin-polarised r²SCAN, polymorph F3 (state F3-1), seeded moments: opposed 1 (some lines and columns)
Crystal: 48 atoms, lattice volume = 666.731 Å³
Starting moments: Σ|m| = 48 μB on 48 of 48 sites
SCF iter   1: F=-123283.240086 eV  dr2=1.33e1  M=0.000 μB ∫|m|=9.131 μB
SCF iter   2: F=-123286.141434 eV  dr2=6.33e0  M=0.000 μB ∫|m|=7.219 μB
SCF iter  11: F=-123288.623407 eV  dr2=2.72e-5  M=0.000 μB ∫|m|=0.069 μB
SCF iter  20: F=-123288.623585 eV  dr2=2.40e-11  M=0.000 μB ∫|m|=0.000 μB
SCF converged after 20 iterations
Magnetization: 0.0000 μB (199.0000 up, 199.0000 down)
Absolute magnetization: 0.0000 μB (∫|ρ↑−ρ↓|, with the PAW one-centre terms)
E sigma→0 (E₀):  -123288.623585 eV

Our DFT code, spin-polarised r²SCAN, polymorph F3 (state F3-1), seeded moments: opposed 2 (some lines and columns)
Crystal: 48 atoms, lattice volume = 666.731 Å³
Starting moments: Σ|m| = 48 μB on 48 of 48 sites
SCF iter   1: F=-123283.542195 eV  dr2=1.32e1  M=0.000 μB ∫|m|=8.534 μB
SCF iter   2: F=-123286.284429 eV  dr2=6.33e0  M=0.000 μB ∫|m|=6.718 μB
SCF iter  11: F=-123288.623409 eV  dr2=2.77e-5  M=0.000 μB ∫|m|=0.068 μB
SCF iter  20: F=-123288.623585 eV  dr2=3.05e-11  M=0.000 μB ∫|m|=0.000 μB
SCF converged after 20 iterations
Magnetization: 0.0000 μB (199.0000 up, 199.0000 down)
Absolute magnetization: 0.0001 μB (∫|ρ↑−ρ↓|, with the PAW one-centre terms)
E sigma→0 (E₀):  -123288.623585 eV

Our DFT code, spin-polarised r²SCAN, polymorph S100, seeded moments: parallel (some lines and columns)
Crystal: 48 atoms, lattice volume = 734.854 Å³
Starting moments: Σ|m| = 48 μB on 48 of 48 sites
SCF iter   1: F=-123284.307001 eV  dr2=1.36e1  M=0.000 μB ∫|m|=7.058 μB
SCF iter   2: F=-123286.751757 eV  dr2=6.28e0  M=0.000 μB ∫|m|=5.278 μB
SCF iter  10: F=-123288.372432 eV  dr2=1.63e-5  M=0.000 μB ∫|m|=0.019 μB
SCF iter  18: F=-123288.372454 eV  dr2=8.78e-12  M=0.000 μB ∫|m|=0.000 μB
SCF converged after 18 iterations
Magnetization: 0.0000 μB (199.0000 up, 199.0000 down)
Absolute magnetization: 0.0001 μB (∫|ρ↑−ρ↓|, with the PAW one-centre terms)
E sigma→0 (E₀):  -123288.372454 eV

Our DFT code, spin-polarised r²SCAN, polymorph S100, seeded moments: opposed 1 (some lines and columns)
Crystal: 48 atoms, lattice volume = 734.854 Å³
Starting moments: Σ|m| = 48 μB on 48 of 48 sites
SCF iter   1: F=-123282.749700 eV  dr2=1.38e1  M=0.000 μB ∫|m|=9.025 μB
SCF iter   2: F=-123285.946383 eV  dr2=6.27e0  M=0.000 μB ∫|m|=7.118 μB
SCF iter  11: F=-123288.372345 eV  dr2=2.74e-5  M=0.000 μB ∫|m|=0.051 μB
SCF iter  20: F=-123288.372454 eV  dr2=1.30e-11  M=0.000 μB ∫|m|=0.000 μB
SCF converged after 20 iterations
Magnetization: 0.0000 μB (199.0000 up, 199.0000 down)
Absolute magnetization: 0.0000 μB (∫|ρ↑−ρ↓|, with the PAW one-centre terms)
E sigma→0 (E₀):  -123288.372454 eV

Our DFT code, spin-polarised r²SCAN, polymorph S100, seeded moments: opposed 2 (some lines and columns)
Crystal: 48 atoms, lattice volume = 734.854 Å³
Starting moments: Σ|m| = 48 μB on 48 of 48 sites
SCF iter   1: F=-123282.959941 eV  dr2=1.37e1  M=0.000 μB ∫|m|=8.550 μB
SCF iter   2: F=-123286.063636 eV  dr2=6.27e0  M=0.000 μB ∫|m|=6.710 μB
SCF iter  11: F=-123288.372352 eV  dr2=2.33e-5  M=0.000 μB ∫|m|=0.048 μB
SCF iter  20: F=-123288.372454 eV  dr2=9.28e-12  M=0.000 μB ∫|m|=0.000 μB
SCF converged after 20 iterations
Magnetization: 0.0000 μB (199.0000 up, 199.0000 down)
Absolute magnetization: 0.0000 μB (∫|ρ↑−ρ↓|, with the PAW one-centre terms)
E sigma→0 (E₀):  -123288.372454 eV

Our DFT code, spin-polarised r²SCAN, polymorph S104, seeded moments: parallel (some lines and columns)
Crystal: 48 atoms, lattice volume = 737.487 Å³
Starting moments: Σ|m| = 48 μB on 48 of 48 sites
SCF iter   1: F=-123284.297223 eV  dr2=1.36e1  M=0.000 μB ∫|m|=7.062 μB
SCF iter   2: F=-123286.751633 eV  dr2=6.29e0  M=0.000 μB ∫|m|=5.281 μB
SCF iter  10: F=-123288.375596 eV  dr2=1.70e-5  M=0.000 μB ∫|m|=0.019 μB
SCF iter  18: F=-123288.375619 eV  dr2=1.05e-11  M=0.000 μB ∫|m|=0.000 μB
SCF converged after 18 iterations
Magnetization: 0.0000 μB (199.0000 up, 199.0000 down)
Absolute magnetization: 0.0001 μB (∫|ρ↑−ρ↓|, with the PAW one-centre terms)
E sigma→0 (E₀):  -123288.375619 eV

Our DFT code, spin-polarised r²SCAN, polymorph S104, seeded moments: opposed 1 (some lines and columns)
Crystal: 48 atoms, lattice volume = 737.487 Å³
Starting moments: Σ|m| = 48 μB on 48 of 48 sites
SCF iter   1: F=-123282.765729 eV  dr2=1.37e1  M=0.000 μB ∫|m|=9.241 μB
SCF iter   2: F=-123285.894116 eV  dr2=6.28e0  M=0.000 μB ∫|m|=7.326 μB
SCF iter  11: F=-123288.375489 eV  dr2=3.07e-5  M=0.000 μB ∫|m|=0.060 μB
SCF iter  20: F=-123288.375619 eV  dr2=1.51e-11  M=0.000 μB ∫|m|=0.000 μB
SCF converged after 20 iterations
Magnetization: 0.0000 μB (199.0000 up, 199.0000 down)
Absolute magnetization: 0.0000 μB (∫|ρ↑−ρ↓|, with the PAW one-centre terms)
E sigma→0 (E₀):  -123288.375619 eV

Our DFT code, spin-polarised r²SCAN, polymorph S104, seeded moments: opposed 2 (some lines and columns)
Crystal: 48 atoms, lattice volume = 737.487 Å³
Starting moments: Σ|m| = 48 μB on 48 of 48 sites
SCF iter   1: F=-123282.764046 eV  dr2=1.39e1  M=0.000 μB ∫|m|=8.735 μB
SCF iter   2: F=-123286.020933 eV  dr2=6.27e0  M=0.000 μB ∫|m|=6.859 μB
SCF iter  11: F=-123288.375473 eV  dr2=4.28e-5  M=0.000 μB ∫|m|=0.060 μB
SCF iter  20: F=-123288.375619 eV  dr2=1.26e-11  M=0.000 μB ∫|m|=0.000 μB
SCF converged after 20 iterations
Magnetization: 0.0000 μB (199.0000 up, 199.0000 down)
Absolute magnetization: 0.0000 μB (∫|ρ↑−ρ↓|, with the PAW one-centre terms)
E sigma→0 (E₀):  -123288.375619 eV

Our DFT code, spin-polarised r²SCAN, polymorph S209, seeded moments: parallel (some lines and columns)
Crystal: 48 atoms, lattice volume = 721.580 Å³
Starting moments: Σ|m| = 48 μB on 48 of 48 sites
SCF iter   1: F=-123284.269609 eV  dr2=1.35e1  M=0.000 μB ∫|m|=7.074 μB
SCF iter   2: F=-123286.593562 eV  dr2=6.38e0  M=0.000 μB ∫|m|=5.280 μB
SCF iter  10: F=-123288.244010 eV  dr2=2.48e-5  M=0.000 μB ∫|m|=0.024 μB
SCF iter  18: F=-123288.244042 eV  dr2=1.84e-11  M=0.000 μB ∫|m|=0.000 μB
SCF converged after 18 iterations
Magnetization: 0.0000 μB (199.0000 up, 199.0000 down)
Absolute magnetization: 0.0000 μB (∫|ρ↑−ρ↓|, with the PAW one-centre terms)
E sigma→0 (E₀):  -123288.244042 eV

Our DFT code, spin-polarised r²SCAN, polymorph S209, seeded moments: opposed 1 (some lines and columns)
Crystal: 48 atoms, lattice volume = 721.580 Å³
Starting moments: Σ|m| = 48 μB on 48 of 48 sites
SCF iter   1: F=-123282.757554 eV  dr2=1.36e1  M=0.000 μB ∫|m|=9.155 μB
SCF iter   2: F=-123285.777703 eV  dr2=6.36e0  M=0.000 μB ∫|m|=7.232 μB
SCF iter  11: F=-123288.243857 eV  dr2=2.20e-5  M=0.000 μB ∫|m|=0.060 μB
SCF iter  20: F=-123288.244042 eV  dr2=1.23e-11  M=0.000 μB ∫|m|=0.000 μB
SCF converged after 20 iterations
Magnetization: 0.0000 μB (199.0000 up, 199.0000 down)
Absolute magnetization: 0.0000 μB (∫|ρ↑−ρ↓|, with the PAW one-centre terms)
E sigma→0 (E₀):  -123288.244042 eV

Our DFT code, spin-polarised r²SCAN, polymorph S209, seeded moments: opposed 2 (some lines and columns)
Crystal: 48 atoms, lattice volume = 721.580 Å³
Starting moments: Σ|m| = 48 μB on 48 of 48 sites
SCF iter   1: F=-123282.856668 eV  dr2=1.36e1  M=0.000 μB ∫|m|=8.646 μB
SCF iter   2: F=-123285.878490 eV  dr2=6.37e0  M=0.000 μB ∫|m|=6.789 μB
SCF iter  11: F=-123288.243891 eV  dr2=3.06e-5  M=0.000 μB ∫|m|=0.059 μB
SCF iter  20: F=-123288.244042 eV  dr2=1.66e-11  M=0.000 μB ∫|m|=0.000 μB
SCF converged after 20 iterations
Magnetization: 0.0000 μB (199.0000 up, 199.0000 down)
Absolute magnetization: 0.0000 μB (∫|ρ↑−ρ↓|, with the PAW one-centre terms)
E sigma→0 (E₀):  -123288.244042 eV

Our DFT code, spin-polarised r²SCAN, polymorph S45, seeded moments: parallel (some lines and columns)
Crystal: 48 atoms, lattice volume = 659.582 Å³
Starting moments: Σ|m| = 48 μB on 48 of 48 sites
SCF iter   1: F=-123284.668409 eV  dr2=1.32e1  M=0.000 μB ∫|m|=7.048 μB
SCF iter   2: F=-123286.900332 eV  dr2=6.33e0  M=0.000 μB ∫|m|=5.251 μB
SCF iter  10: F=-123288.545045 eV  dr2=7.12e-6  M=0.000 μB ∫|m|=0.030 μB
SCF iter  18: F=-123288.545077 eV  dr2=6.40e-12  M=0.000 μB ∫|m|=0.000 μB
SCF converged after 18 iterations
Magnetization: 0.0000 μB (199.0000 up, 199.0000 down)
Absolute magnetization: 0.0000 μB (∫|ρ↑−ρ↓|, with the PAW one-centre terms)
E sigma→0 (E₀):  -123288.545077 eV

Our DFT code, spin-polarised r²SCAN, polymorph S45, seeded moments: opposed 1 (some lines and columns)
Crystal: 48 atoms, lattice volume = 659.582 Å³
Starting moments: Σ|m| = 48 μB on 48 of 48 sites
SCF iter   1: F=-123282.968596 eV  dr2=1.34e1  M=0.000 μB ∫|m|=9.262 μB
SCF iter   2: F=-123286.009908 eV  dr2=6.32e0  M=0.000 μB ∫|m|=7.351 μB
SCF iter  11: F=-123288.544938 eV  dr2=3.22e-5  M=0.000 μB ∫|m|=0.060 μB
SCF iter  20: F=-123288.545077 eV  dr2=1.65e-11  M=0.000 μB ∫|m|=0.000 μB
SCF converged after 20 iterations
Magnetization: 0.0000 μB (199.0000 up, 199.0000 down)
Absolute magnetization: 0.0000 μB (∫|ρ↑−ρ↓|, with the PAW one-centre terms)
E sigma→0 (E₀):  -123288.545077 eV

Our DFT code, spin-polarised r²SCAN, polymorph S45, seeded moments: opposed 2 (some lines and columns)
Crystal: 48 atoms, lattice volume = 659.582 Å³
Starting moments: Σ|m| = 48 μB on 48 of 48 sites
SCF iter   1: F=-123283.412836 eV  dr2=1.32e1  M=0.000 μB ∫|m|=8.506 μB
SCF iter   2: F=-123286.204958 eV  dr2=6.31e0  M=0.000 μB ∫|m|=6.676 μB
SCF iter  11: F=-123288.544990 eV  dr2=2.11e-5  M=0.000 μB ∫|m|=0.043 μB
SCF iter  20: F=-123288.545077 eV  dr2=1.10e-11  M=0.000 μB ∫|m|=0.000 μB
SCF converged after 20 iterations
Magnetization: 0.0000 μB (199.0000 up, 199.0000 down)
Absolute magnetization: 0.0000 μB (∫|ρ↑−ρ↓|, with the PAW one-centre terms)
E sigma→0 (E₀):  -123288.545077 eV

Our DFT code, spin-polarised r²SCAN, polymorph S54, seeded moments: parallel (some lines and columns)
Crystal: 48 atoms, lattice volume = 655.454 Å³
Starting moments: Σ|m| = 48 μB on 48 of 48 sites
SCF iter   1: F=-123284.443419 eV  dr2=1.35e1  M=0.000 μB ∫|m|=7.039 μB
SCF iter   2: F=-123286.807047 eV  dr2=6.44e0  M=0.000 μB ∫|m|=5.241 μB
SCF iter  10: F=-123288.489401 eV  dr2=1.98e-5  M=0.000 μB ∫|m|=0.031 μB
SCF iter  18: F=-123288.489442 eV  dr2=6.02e-12  M=0.000 μB ∫|m|=0.000 μB
SCF converged after 18 iterations
Magnetization: 0.0000 μB (199.0000 up, 199.0000 down)
Absolute magnetization: 0.0000 μB (∫|ρ↑−ρ↓|, with the PAW one-centre terms)
E sigma→0 (E₀):  -123288.489442 eV

Our DFT code, spin-polarised r²SCAN, polymorph S54, seeded moments: opposed 1 (some lines and columns)
Crystal: 48 atoms, lattice volume = 655.454 Å³
Starting moments: Σ|m| = 48 μB on 48 of 48 sites
SCF iter   1: F=-123282.836095 eV  dr2=1.37e1  M=0.000 μB ∫|m|=8.983 μB
SCF iter   2: F=-123285.969438 eV  dr2=6.42e0  M=0.000 μB ∫|m|=7.107 μB
SCF iter  11: F=-123288.489325 eV  dr2=4.08e-5  M=0.000 μB ∫|m|=0.051 μB
SCF iter  20: F=-123288.489442 eV  dr2=2.15e-11  M=0.000 μB ∫|m|=0.000 μB
SCF converged after 20 iterations
Magnetization: 0.0000 μB (199.0000 up, 199.0000 down)
Absolute magnetization: 0.0000 μB (∫|ρ↑−ρ↓|, with the PAW one-centre terms)
E sigma→0 (E₀):  -123288.489442 eV

Our DFT code, spin-polarised r²SCAN, polymorph S54, seeded moments: opposed 2 (some lines and columns)
Crystal: 48 atoms, lattice volume = 655.454 Å³
Starting moments: Σ|m| = 48 μB on 48 of 48 sites
SCF iter   1: F=-123283.093532 eV  dr2=1.36e1  M=0.000 μB ∫|m|=8.492 μB
SCF iter   2: F=-123286.088117 eV  dr2=6.43e0  M=0.000 μB ∫|m|=6.663 μB
SCF iter  11: F=-123288.489359 eV  dr2=2.26e-5  M=0.000 μB ∫|m|=0.042 μB
SCF iter  20: F=-123288.489442 eV  dr2=1.04e-11  M=0.000 μB ∫|m|=0.000 μB
SCF converged after 20 iterations
Magnetization: 0.0000 μB (199.0000 up, 199.0000 down)
Absolute magnetization: 0.0000 μB (∫|ρ↑−ρ↓|, with the PAW one-centre terms)
E sigma→0 (E₀):  -123288.489442 eV

Our DFT code, spin-polarised r²SCAN, polymorph S59, seeded moments: parallel (some lines and columns)
Crystal: 48 atoms, lattice volume = 654.269 Å³
Starting moments: Σ|m| = 48 μB on 48 of 48 sites
SCF iter   1: F=-123284.418799 eV  dr2=1.35e1  M=0.000 μB ∫|m|=7.036 μB
SCF iter   2: F=-123286.780481 eV  dr2=6.45e0  M=0.000 μB ∫|m|=5.243 μB
SCF iter  10: F=-123288.471128 eV  dr2=9.22e-6  M=0.000 μB ∫|m|=0.029 μB
SCF iter  18: F=-123288.471159 eV  dr2=5.85e-12  M=0.000 μB ∫|m|=0.000 μB
SCF converged after 18 iterations
Magnetization: 0.0000 μB (199.0000 up, 199.0000 down)
Absolute magnetization: 0.0000 μB (∫|ρ↑−ρ↓|, with the PAW one-centre terms)
E sigma→0 (E₀):  -123288.471159 eV

Our DFT code, spin-polarised r²SCAN, polymorph S59, seeded moments: opposed 1 (some lines and columns)
Crystal: 48 atoms, lattice volume = 654.269 Å³
Starting moments: Σ|m| = 48 μB on 48 of 48 sites
SCF iter   1: F=-123282.807507 eV  dr2=1.37e1  M=0.000 μB ∫|m|=9.032 μB
SCF iter   2: F=-123285.929232 eV  dr2=6.43e0  M=0.000 μB ∫|m|=7.173 μB
SCF iter  11: F=-123288.471045 eV  dr2=2.85e-5  M=0.000 μB ∫|m|=0.052 μB
SCF iter  20: F=-123288.471159 eV  dr2=1.40e-11  M=0.000 μB ∫|m|=0.000 μB
SCF converged after 20 iterations
Magnetization: 0.0000 μB (199.0000 up, 199.0000 down)
Absolute magnetization: 0.0000 μB (∫|ρ↑−ρ↓|, with the PAW one-centre terms)
E sigma→0 (E₀):  -123288.471159 eV

Our DFT code, spin-polarised r²SCAN, polymorph S59, seeded moments: opposed 2 (some lines and columns)
Crystal: 48 atoms, lattice volume = 654.269 Å³
Starting moments: Σ|m| = 48 μB on 48 of 48 sites
SCF iter   1: F=-123282.848465 eV  dr2=1.38e1  M=0.000 μB ∫|m|=8.815 μB
SCF iter   2: F=-123285.989811 eV  dr2=6.43e0  M=0.000 μB ∫|m|=6.976 μB
SCF iter  11: F=-123288.471019 eV  dr2=3.65e-5  M=0.000 μB ∫|m|=0.058 μB
SCF iter  20: F=-123288.471159 eV  dr2=1.44e-11  M=0.000 μB ∫|m|=0.000 μB
SCF converged after 20 iterations
Magnetization: 0.0000 μB (199.0000 up, 199.0000 down)
Absolute magnetization: 0.0000 μB (∫|ρ↑−ρ↓|, with the PAW one-centre terms)
E sigma→0 (E₀):  -123288.471159 eV

Our DFT code, spin-polarised r²SCAN, polymorph S62, seeded moments: parallel (some lines and columns)
Crystal: 48 atoms, lattice volume = 653.314 Å³
Starting moments: Σ|m| = 48 μB on 48 of 48 sites
SCF iter   1: F=-123284.330281 eV  dr2=1.36e1  M=0.000 μB ∫|m|=7.034 μB
SCF iter   2: F=-123286.713572 eV  dr2=6.51e0  M=0.000 μB ∫|m|=5.243 μB
SCF iter  10: F=-123288.446643 eV  dr2=7.64e-6  M=0.000 μB ∫|m|=0.029 μB
SCF iter  18: F=-123288.446673 eV  dr2=6.43e-12  M=0.000 μB ∫|m|=0.000 μB
SCF converged after 18 iterations
Magnetization: 0.0000 μB (199.0000 up, 199.0000 down)
Absolute magnetization: 0.0000 μB (∫|ρ↑−ρ↓|, with the PAW one-centre terms)
E sigma→0 (E₀):  -123288.446673 eV

Our DFT code, spin-polarised r²SCAN, polymorph S62, seeded moments: opposed 1 (some lines and columns)
Crystal: 48 atoms, lattice volume = 653.314 Å³
Starting moments: Σ|m| = 48 μB on 48 of 48 sites
SCF iter   1: F=-123282.785408 eV  dr2=1.38e1  M=0.000 μB ∫|m|=8.805 μB
SCF iter   2: F=-123285.924068 eV  dr2=6.49e0  M=0.000 μB ∫|m|=6.941 μB
SCF iter  11: F=-123288.446604 eV  dr2=2.27e-5  M=0.000 μB ∫|m|=0.038 μB
SCF iter  20: F=-123288.446673 eV  dr2=7.46e-12  M=0.000 μB ∫|m|=0.000 μB
SCF converged after 20 iterations
Magnetization: 0.0000 μB (199.0000 up, 199.0000 down)
Absolute magnetization: 0.0000 μB (∫|ρ↑−ρ↓|, with the PAW one-centre terms)
E sigma→0 (E₀):  -123288.446673 eV

Our DFT code, spin-polarised r²SCAN, polymorph S62, seeded moments: opposed 2 (some lines and columns)
Crystal: 48 atoms, lattice volume = 653.314 Å³
Starting moments: Σ|m| = 48 μB on 48 of 48 sites
SCF iter   1: F=-123282.818357 eV  dr2=1.39e1  M=0.000 μB ∫|m|=8.771 μB
SCF iter   2: F=-123285.967519 eV  dr2=6.49e0  M=0.000 μB ∫|m|=6.907 μB
SCF iter  11: F=-123288.446548 eV  dr2=4.88e-5  M=0.000 μB ∫|m|=0.053 μB
SCF iter  20: F=-123288.446673 eV  dr2=2.16e-11  M=0.000 μB ∫|m|=0.000 μB
SCF converged after 20 iterations
Magnetization: 0.0000 μB (199.0000 up, 199.0000 down)
Absolute magnetization: 0.0000 μB (∫|ρ↑−ρ↓|, with the PAW one-centre terms)
E sigma→0 (E₀):  -123288.446673 eV

Our DFT code, spin-polarised r²SCAN, polymorph S67, seeded moments: parallel (some lines and columns)
Crystal: 48 atoms, lattice volume = 652.946 Å³
Starting moments: Σ|m| = 48 μB on 48 of 48 sites
SCF iter   1: F=-123284.288419 eV  dr2=1.37e1  M=0.000 μB ∫|m|=7.036 μB
SCF iter   2: F=-123286.700714 eV  dr2=6.52e0  M=0.000 μB ∫|m|=5.243 μB
SCF iter  10: F=-123288.437343 eV  dr2=7.31e-6  M=0.000 μB ∫|m|=0.028 μB
SCF iter  18: F=-123288.437372 eV  dr2=6.39e-12  M=0.000 μB ∫|m|=0.000 μB
SCF converged after 18 iterations
Magnetization: 0.0000 μB (199.0000 up, 199.0000 down)
Absolute magnetization: 0.0000 μB (∫|ρ↑−ρ↓|, with the PAW one-centre terms)
E sigma→0 (E₀):  -123288.437372 eV

Our DFT code, spin-polarised r²SCAN, polymorph S67, seeded moments: opposed 1 (some lines and columns)
Crystal: 48 atoms, lattice volume = 652.946 Å³
Starting moments: Σ|m| = 48 μB on 48 of 48 sites
SCF iter   1: F=-123282.695333 eV  dr2=1.38e1  M=0.000 μB ∫|m|=9.066 μB
SCF iter   2: F=-123285.860576 eV  dr2=6.50e0  M=0.000 μB ∫|m|=7.179 μB
SCF iter  11: F=-123288.437248 eV  dr2=2.51e-5  M=0.000 μB ∫|m|=0.056 μB
SCF iter  20: F=-123288.437372 eV  dr2=1.11e-11  M=0.000 μB ∫|m|=0.000 μB
SCF converged after 20 iterations
Magnetization: 0.0000 μB (199.0000 up, 199.0000 down)
Absolute magnetization: 0.0000 μB (∫|ρ↑−ρ↓|, with the PAW one-centre terms)
E sigma→0 (E₀):  -123288.437372 eV

Our DFT code, spin-polarised r²SCAN, polymorph S67, seeded moments: opposed 2 (some lines and columns)
Crystal: 48 atoms, lattice volume = 652.946 Å³
Starting moments: Σ|m| = 48 μB on 48 of 48 sites
SCF iter   1: F=-123282.857431 eV  dr2=1.38e1  M=0.000 μB ∫|m|=8.843 μB
SCF iter   2: F=-123285.941790 eV  dr2=6.50e0  M=0.000 μB ∫|m|=6.952 μB
SCF iter  11: F=-123288.437291 eV  dr2=3.01e-5  M=0.000 μB ∫|m|=0.042 μB
SCF iter  20: F=-123288.437372 eV  dr2=9.37e-12  M=0.000 μB ∫|m|=0.000 μB
SCF converged after 20 iterations
Magnetization: 0.0000 μB (199.0000 up, 199.0000 down)
Absolute magnetization: 0.0000 μB (∫|ρ↑−ρ↓|, with the PAW one-centre terms)
E sigma→0 (E₀):  -123288.437372 eV
